# The linear electro-optic effect: Ba12Zr2Ti2Si3Ge3Pb2O36, polymorph F1

The nominal charges in Ba12Zr2Ti2Si3Ge3Pb2O36 are Ba +2, Zr +4, Ti +4, Si +4, Ge +4, Pb +4 and O -2.

The state of this polymorph that was run is F1-1.

The modes are from r²SCAN+rVV10, and the response to a field from r²SCAN, in our DFT code.

A field changes the inverse of ε∞ by r times the field, which is the linear electro-optic effect. In a field too fast for the crystal to change its shape, r has two parts. The electrons' is −4d/n⁴ along a principal axis, from the second-harmonic tensor d that was calculated with the piezoelectricity. In pm/V, with the light's pairs xx, yy, zz, yz, xz and xy as rows and the field along x, y and z as columns, it is:

```
-0.007   0.018  -0.017
-0.002  -0.013  -0.074
-0.078   0.078  -0.094
 0.051  -0.076   0.076
-0.018   0.051  -0.076
 0.018  -0.002   0.050
```

The ions' part comes from modes that both carry a dipole p and have a Raman tensor R. A field E moves the mode by p·E/ω², which changes ε∞ by 4πR/V times that. The dipoles and tensors are those calculated for the infrared and Raman spectra. Each mode gives the following to r₃₂, the largest entry of the whole, and to its own largest entry, in pm/V:

| cm⁻¹ | Symmetry | Size of p (e/√amu) | Size of R (Å²/√amu) | To r₃₂ | Its largest |
| --- | --- | --- | --- | --- | --- |
| 51.4 | A | 0.0768 | 0.178 | -0.0007 | 0.0557 |
| 54.3 | A | 0.3245 | 0.127 | 0.0127 | 0.1658 |
| 58.7 | A | 0.1259 | 0.308 | -0.0040 | 0.1581 |
| 65.3 | A | 0.0438 | 0.137 | -0.0025 | 0.0253 |
| 66.1 | A | 0.0612 | 0.307 | 0.0468 | 0.0468 |
| 67.9 | A | 0.0868 | 0.317 | 0.0525 | 0.0633 |
| 73.6 | A | 0.0516 | 0.100 | 0.0035 | 0.0105 |
| 76.7 | A | 0.0490 | 0.211 | 0.0059 | 0.0187 |
| 78.6 | A | 0.1297 | 0.326 | -0.0657 | 0.0792 |
| 78.9 | A | 0.2119 | 0.245 | 0.0471 | 0.1146 |
| 79.7 | A | 0.0787 | 0.228 | 0.0023 | 0.0345 |
| 83.0 | A | 0.1228 | 0.079 | 0.0161 | 0.0163 |
| 84.4 | A | 0.1065 | 0.072 | 0.0013 | 0.0123 |
| 85.8 | A | 0.1960 | 0.136 | -0.0022 | 0.0329 |
| 86.2 | A | 0.0450 | 0.278 | 0.0009 | 0.0281 |
| 87.3 | A | 0.1251 | 0.142 | 0.0030 | 0.0316 |
| 88.3 | A | 0.0560 | 0.153 | -0.0002 | 0.0118 |
| 90.1 | A | 0.0618 | 0.273 | -0.0155 | 0.0222 |
| 92.8 | A | 0.2383 | 0.062 | -0.0011 | 0.0146 |
| 95.8 | A | 0.0587 | 0.562 | 0.0460 | 0.0460 |
| 97.1 | A | 0.1164 | 0.292 | -0.0282 | 0.0330 |
| 97.8 | A | 0.2077 | 0.202 | -0.0126 | 0.0575 |
| 98.8 | A | 0.1374 | 0.131 | -0.0267 | 0.0267 |
| 99.6 | A | 0.1422 | 0.221 | -0.0327 | 0.0327 |
| 100.6 | A | 0.2488 | 0.191 | -0.0193 | 0.0569 |
| 103.9 | A | 0.0602 | 0.465 | 0.0368 | 0.0368 |
| 106.1 | A | 0.1462 | 0.463 | 0.0126 | 0.0952 |
| 107.6 | A | 0.1736 | 0.381 | 0.0026 | 0.1107 |
| 108.6 | A | 0.1428 | 0.358 | -0.0095 | 0.0750 |
| 111.0 | A | 0.1572 | 0.465 | 0.1111 | 0.1111 |
| 112.9 | A | 0.3885 | 0.343 | -0.0868 | 0.1029 |
| 114.1 | A | 0.4251 | 0.269 | -0.0391 | 0.0771 |
| 115.6 | A | 0.3183 | 0.153 | 0.0015 | 0.0736 |
| 116.4 | A | 0.2753 | 0.184 | -0.0168 | 0.0424 |
| 119.2 | A | 0.0834 | 0.470 | 0.0129 | 0.0334 |
| 122.6 | A | 0.3660 | 0.406 | 0.0309 | 0.1236 |
| 123.9 | A | 0.1667 | 0.610 | -0.0012 | 0.0700 |
| 124.9 | A | 0.1448 | 0.615 | 0.0348 | 0.0543 |
| 125.0 | A | 0.5836 | 0.136 | 0.0241 | 0.0586 |
| 128.1 | A | 0.3587 | 0.208 | 0.0126 | 0.0536 |
| 128.4 | A | 0.1648 | 0.473 | 0.0003 | 0.0677 |
| 130.9 | A | 0.1705 | 0.457 | -0.0285 | 0.0533 |
| 136.5 | A | 0.3006 | 0.135 | 0.0127 | 0.0201 |
| 141.8 | A | 0.4161 | 0.142 | 0.0031 | 0.0302 |
| 144.5 | A | 0.8343 | 0.671 | -0.0562 | 0.4290 |
| 144.9 | A | 0.7088 | 0.828 | -0.1764 | 0.3425 |
| 148.2 | A | 0.6520 | 0.704 | 0.0847 | 0.2884 |
| 150.5 | A | 0.2018 | 0.625 | 0.0352 | 0.0632 |
| 153.6 | A | 0.3002 | 0.972 | -0.0016 | 0.1113 |
| 156.2 | A | 0.3755 | 0.861 | 0.0151 | 0.1534 |
| 157.4 | A | 0.8204 | 0.568 | -0.0580 | 0.2256 |
| 161.0 | A | 0.8132 | 0.489 | 0.1263 | 0.1722 |
| 162.5 | A | 0.8864 | 0.454 | 0.0104 | 0.2341 |
| 165.1 | A | 0.7089 | 0.751 | 0.0145 | 0.2605 |
| 170.0 | A | 0.6403 | 0.105 | 0.0123 | 0.0248 |
| 170.8 | A | 0.3761 | 0.573 | 0.0014 | 0.0650 |
| 173.0 | A | 0.2037 | 0.641 | -0.0121 | 0.0519 |
| 175.7 | A | 0.1779 | 0.342 | 0.0073 | 0.0272 |
| 176.2 | A | 0.6021 | 0.350 | 0.0274 | 0.0732 |
| 177.4 | A | 0.6510 | 0.448 | -0.0326 | 0.1376 |
| 179.7 | A | 0.8257 | 0.457 | -0.0708 | 0.1739 |
| 181.7 | A | 0.4056 | 0.396 | -0.0154 | 0.0636 |
| 183.4 | A | 0.5886 | 0.598 | 0.0286 | 0.2004 |
| 186.2 | A | 0.1599 | 1.386 | -0.0093 | 0.0846 |
| 186.9 | A | 0.3532 | 1.599 | 0.1159 | 0.2367 |
| 191.3 | A | 0.2517 | 1.089 | -0.0289 | 0.0930 |
| 194.3 | A | 0.2151 | 0.464 | -0.0001 | 0.0479 |
| 194.5 | A | 0.2290 | 1.143 | -0.0926 | 0.1013 |
| 198.9 | A | 0.6530 | 0.771 | -0.0059 | 0.1950 |
| 199.6 | A | 0.0871 | 0.701 | -0.0142 | 0.0175 |
| 203.2 | A | 0.3065 | 1.402 | 0.1257 | 0.1257 |
| 204.0 | A | 0.3232 | 1.568 | 0.0292 | 0.1885 |
| 209.8 | A | 0.7872 | 0.397 | -0.0117 | 0.1131 |
| 212.3 | A | 0.2377 | 1.144 | -0.0104 | 0.0854 |
| 219.8 | A | 0.1895 | 0.863 | -0.0084 | 0.0510 |
| 220.0 | A | 0.1035 | 0.791 | -0.0004 | 0.0260 |
| 224.5 | A | 0.3428 | 0.711 | 0.0104 | 0.0608 |
| 228.4 | A | 0.1311 | 1.549 | -0.0537 | 0.0537 |
| 229.9 | A | 0.4728 | 0.384 | -0.0045 | 0.0353 |
| 231.4 | A | 0.3394 | 1.573 | 0.1510 | 0.1510 |
| 233.2 | A | 0.5275 | 0.678 | -0.0623 | 0.0822 |
| 236.1 | A | 0.8236 | 0.386 | 0.0348 | 0.0787 |
| 238.9 | A | 0.5644 | 0.667 | 0.0242 | 0.1146 |
| 241.8 | A | 0.2597 | 0.878 | -0.0087 | 0.0514 |
| 243.9 | A | 0.6701 | 0.376 | 0.0102 | 0.0497 |
| 249.7 | A | 0.0647 | 0.551 | -0.0008 | 0.0068 |
| 252.4 | A | 0.0878 | 0.997 | 0.0071 | 0.0169 |
| 256.5 | A | 0.4131 | 0.386 | -0.0181 | 0.0371 |
| 261.6 | A | 0.2915 | 1.344 | 0.0086 | 0.0970 |
| 265.4 | A | 0.4593 | 0.432 | -0.0055 | 0.0522 |
| 266.0 | A | 0.8937 | 0.525 | -0.0149 | 0.1297 |
| 267.5 | A | 0.3298 | 0.829 | 0.0047 | 0.0573 |
| 269.0 | A | 0.5769 | 1.255 | 0.0052 | 0.2127 |
| 274.3 | A | 0.5932 | 0.313 | -0.0059 | 0.0283 |
| 278.4 | A | 0.8004 | 0.387 | -0.0349 | 0.0590 |
| 281.8 | A | 1.0667 | 0.576 | 0.1024 | 0.1378 |
| 282.4 | A | 0.5313 | 0.449 | 0.0354 | 0.0498 |
| 284.0 | A | 0.5407 | 0.494 | -0.0458 | 0.0458 |
| 288.7 | A | 0.9489 | 0.161 | -0.0008 | 0.0286 |
| 291.4 | A | 0.1715 | 0.919 | -0.0064 | 0.0176 |
| 297.9 | A | 0.1366 | 2.245 | -0.0028 | 0.0330 |
| 305.3 | A | 0.4478 | 1.104 | -0.0102 | 0.0578 |
| 305.6 | A | 0.4422 | 1.848 | -0.0033 | 0.1103 |
| 310.9 | A | 0.6886 | 0.606 | 0.0161 | 0.0417 |
| 312.6 | A | 0.4531 | 1.194 | -0.0487 | 0.0551 |
| 316.8 | A | 0.5699 | 1.335 | 0.0083 | 0.0765 |
| 318.1 | A | 0.4609 | 2.003 | -0.1653 | 0.1653 |
| 324.8 | A | 0.5779 | 0.964 | 0.0130 | 0.0796 |
| 326.5 | A | 0.8368 | 1.193 | 0.0380 | 0.1509 |
| 328.4 | A | 0.2595 | 1.799 | 0.0184 | 0.0871 |
| 331.2 | A | 0.8389 | 1.132 | 0.1382 | 0.1382 |
| 332.1 | A | 0.6350 | 0.605 | 0.0518 | 0.0518 |
| 336.4 | A | 0.7111 | 0.964 | -0.0072 | 0.0585 |
| 347.5 | A | 0.4212 | 1.868 | -0.0283 | 0.0508 |
| 352.8 | A | 0.5389 | 1.608 | 0.0367 | 0.0567 |
| 353.8 | A | 0.2032 | 1.427 | 0.0066 | 0.0207 |
| 361.9 | A | 0.3267 | 1.266 | 0.0159 | 0.0321 |
| 366.0 | A | 0.3577 | 0.983 | 0.0020 | 0.0300 |
| 369.0 | A | 0.2836 | 2.010 | 0.0268 | 0.0590 |
| 375.0 | A | 0.5014 | 1.724 | 0.0259 | 0.0726 |
| 376.6 | A | 0.4442 | 0.763 | -0.0051 | 0.0355 |
| 383.9 | A | 0.8776 | 0.956 | 0.0002 | 0.0644 |
| 388.4 | A | 0.1469 | 0.972 | 0.0001 | 0.0147 |
| 390.7 | A | 0.1646 | 1.527 | -0.0128 | 0.0165 |
| 397.5 | A | 0.5927 | 1.286 | 0.0385 | 0.0663 |
| 403.0 | A | 0.4769 | 0.739 | -0.0013 | 0.0410 |
| 406.6 | A | 0.6372 | 0.858 | 0.0003 | 0.0474 |
| 414.4 | A | 0.6804 | 0.980 | -0.0186 | 0.0510 |
| 416.3 | A | 0.5402 | 0.754 | -0.0013 | 0.0267 |
| 421.1 | A | 0.3102 | 1.220 | -0.0296 | 0.0296 |
| 424.5 | A | 0.0642 | 1.841 | 0.0044 | 0.0055 |
| 433.0 | A | 0.1193 | 2.723 | 0.0073 | 0.0167 |
| 440.0 | A | 0.3236 | 0.781 | -0.0067 | 0.0159 |
| 458.3 | A | 0.1447 | 2.320 | 0.0003 | 0.0239 |
| 463.3 | A | 0.3640 | 0.300 | 0.0000 | 0.0073 |
| 468.2 | A | 0.0816 | 1.769 | -0.0035 | 0.0068 |
| 476.1 | A | 0.3798 | 1.268 | -0.0267 | 0.0267 |
| 477.9 | A | 0.3461 | 2.110 | -0.0139 | 0.0335 |
| 496.8 | A | 1.6703 | 0.659 | -0.0144 | 0.0649 |
| 507.4 | A | 0.6467 | 0.227 | 0.0012 | 0.0040 |
| 521.8 | A | 0.3790 | 2.773 | 0.0118 | 0.0591 |
| 524.3 | A | 0.0812 | 1.142 | 0.0001 | 0.0034 |
| 529.3 | A | 0.5871 | 0.662 | -0.0007 | 0.0171 |
| 542.4 | A | 0.5348 | 1.369 | -0.0118 | 0.0304 |
| 561.4 | A | 1.3336 | 1.621 | -0.0696 | 0.0846 |
| 568.2 | A | 0.4956 | 0.591 | -0.0045 | 0.0100 |
| 581.3 | A | 1.5925 | 0.665 | 0.0055 | 0.0345 |
| 601.1 | A | 0.4330 | 0.724 | 0.0011 | 0.0124 |
| 624.7 | A | 0.2240 | 12.451 | 0.0545 | 0.0698 |
| 646.2 | A | 0.3840 | 4.250 | 0.0022 | 0.0415 |
| 648.0 | A | 0.8947 | 3.284 | 0.0105 | 0.0658 |
| 669.7 | A | 0.5075 | 2.881 | 0.0183 | 0.0499 |
| 675.9 | A | 1.6436 | 3.784 | 0.0841 | 0.2559 |
| 679.9 | A | 1.2878 | 2.007 | 0.0318 | 0.0691 |
| 702.6 | A | 1.1979 | 4.668 | -0.1839 | 0.1839 |
| 718.0 | A | 0.4960 | 2.119 | 0.0069 | 0.0244 |
| 748.4 | A | 0.8756 | 3.239 | 0.0004 | 0.0808 |
| 760.5 | A | 1.0714 | 3.738 | 0.0622 | 0.0873 |
| 769.1 | A | 0.8338 | 1.315 | -0.0238 | 0.0290 |
| 775.3 | A | 0.2531 | 3.058 | 0.0112 | 0.0176 |
| 785.6 | A | 0.8825 | 1.275 | 0.0020 | 0.0252 |
| 798.6 | A | 0.6775 | 2.493 | -0.0044 | 0.0484 |
| 803.6 | A | 0.4901 | 1.496 | 0.0057 | 0.0103 |
| 806.7 | A | 0.3210 | 1.455 | 0.0020 | 0.0079 |
| 813.0 | A | 1.5342 | 0.652 | -0.0133 | 0.0133 |
| 822.0 | A | 0.6481 | 3.081 | -0.0044 | 0.0441 |
| 843.3 | A | 0.9277 | 2.959 | 0.0020 | 0.0556 |
| 845.4 | A | 0.2337 | 0.813 | -0.0033 | 0.0043 |
| 856.4 | A | 0.5091 | 5.329 | -0.0002 | 0.0481 |
| 862.3 | A | 0.3316 | 6.379 | -0.0012 | 0.0348 |
| 872.6 | A | 0.5104 | 0.922 | -0.0037 | 0.0103 |
| 880.0 | A | 0.5135 | 2.681 | -0.0097 | 0.0210 |
| 881.1 | A | 0.8396 | 1.727 | -0.0003 | 0.0260 |
| 891.9 | A | 0.3816 | 5.237 | 0.0194 | 0.0249 |
| 991.9 | A | 0.8814 | 2.002 | 0.0102 | 0.0291 |
| 1007.8 | A | 1.0317 | 1.530 | -0.0015 | 0.0171 |
| 1022.6 | A | 0.6223 | 2.359 | -0.0037 | 0.0152 |

Together with the electrons' part, the tensor at zero strain is:

```
-0.169   0.087  -0.004
-0.032   0.241  -0.234
-0.336   0.432  -0.095
 0.153   0.010   0.192
 0.066   0.017  -0.224
 0.046  -0.029   0.069
```

So r₃₂ is 0.078 from the electrons plus 0.354 from the ions, or 0.432 pm/V. The estimate for d gives an error under 0.001, an error of 0.0534 Å² in each atom's Raman slopes 0.027, the tests of the frequencies 0.002 and the error of ε∞ 0.002, which is 0.027 in quadrature. A slow field also strains the crystal, which adds a part that isn't included. The light's frequency is taken as zero.

The error bars are numerical, and rounded up. They leave out the functional's own error, which is usually the larger, and all effects of temperature.
